# Inelastic neutron scattering: In2Ni3Si3, polymorph S8

The nominal charges in In2Ni3Si3 are In +3, Ni +2 and Si -4.

Inelastic neutron scattering of polymorph S8: peaks of a powder's coherent one-phonon spectrum at 20 K, from the learned potential's phonons, averaged over Q from 2 to 10 1/Å
A peak is a bin, 0.73 meV wide, that stands over three combined standard errors above the dip between it and any higher one. The search starts after the first bin that lies wholly above 0.1 THz, and at most the ten highest are listed.
| Energy (meV) | THz | S (fm² per meV and atom) | Standard error of S over ten batches of directions |
| --- | --- | --- | --- |
| 4.8 | 1.15 | 0.0695 | ±0.0026 |
| 7.7 | 1.86 | 0.1504 | ±0.0049 |
| 15.7 | 3.81 | 0.1983 | ±0.0041 |
| 24.5 | 5.93 | 0.0997 | ±0.0024 |
| 27.5 | 6.64 | 0.0735 | ±0.0012 |
| 29.7 | 7.17 | 0.0914 | ±0.0012 |
| 34.8 | 8.41 | 0.0574 | ±0.0021 |
| 39.2 | 9.47 | 0.0415 | ±0.0008 |
| 42.1 | 10.18 | 0.0328 | ±0.0012 |
| 46.5 | 11.24 | 0.0484 | ±0.0022 |

Limits and warnings
The bars cover the sampling alone. Incoherent scattering, absorption, scattering by several phonons and the modes' widths are left out, as is which Q and E an instrument can reach.
With the force constants interpolated between the supercell's own wave vectors, S8 has imaginary modes down to 0.33i THz, which are left out of any sum that meets them. At q = (1/2, 1/2, 0) in the conventional cell's reciprocal axes, interpolation gives 0.33i THz, and a supercell that holds that wave vector gives 0.32i THz. So the structure may distort when cold, and values that hang on the lowest modes are unsure.
For In in S8 48% of the rms force isn't harmonic at 600 K, so that element's motion is rough from there.
No separate long-range electric term is added to the phonons, so the splitting of longitudinal from transverse optical modes is missing at Γ and rough near it.
Neutrons are strongly absorbed by natural In, and that absorption is left out.

Wall time and hardware
The phonons, the pair distributions and the neutron spectra together, in the learned potential, for S8 (32 atoms in the cell): 62 s on one H100 and 20 CPU cores, both shared with up to five other calculations.
